# Inelastic neutron scattering: Sm4Au3Br11, polymorph S7

The nominal charges in Sm4Au3Br11 are Sm +2, Au +1 and Br -1.

Inelastic neutron scattering of polymorph S7: peaks of a powder's coherent one-phonon spectrum at 20 K, from the learned potential's phonons, averaged over Q from 2 to 10 1/Å
A peak is a bin, 0.30 meV wide, that stands over three combined standard errors above the dip between it and any higher one. The search starts after the first bin that lies wholly above 0.1 THz, and at most the ten highest are listed.
| Energy (meV) | THz | S (fm² per meV and atom) | Standard error of S over ten batches of directions |
| --- | --- | --- | --- |
| 4.1 | 0.99 | 0.2104 | ±0.0069 |
| 5.3 | 1.28 | 0.2155 | ±0.0070 |
| 6.8 | 1.65 | 0.2012 | ±0.0074 |
| 8.3 | 2.01 | 0.2132 | ±0.0063 |
| 9.2 | 2.23 | 0.1928 | ±0.0074 |
| 11.1 | 2.67 | 0.1858 | ±0.0025 |
| 12.3 | 2.97 | 0.1633 | ±0.0033 |
| 14.4 | 3.48 | 0.1667 | ±0.0040 |
| 15.0 | 3.62 | 0.1664 | ±0.0042 |
| 15.9 | 3.84 | 0.1769 | ±0.0046 |

Limits and warnings
The bars cover the sampling alone. Incoherent scattering, absorption, scattering by several phonons and the modes' widths are left out, as is which Q and E an instrument can reach.
In S7 42% of the rms force at 600 K isn't harmonic, so its values at that temperature and above are rough.
No separate long-range electric term is added to the phonons, so the splitting of longitudinal from transverse optical modes is missing at Γ and rough near it.
Neutrons are strongly absorbed by natural Sm, and that absorption is left out.
The potential has no spins, and magnetic scattering is left out.
The scattering length of Sm is complex and depends on energy, and one real number is used for it.

Wall time and hardware
The phonons, the pair distributions and the neutron spectra together, in the learned potential, for S7 (36 atoms in the cell): 31 s on one H100 and 20 CPU cores, both shared with up to five other calculations.
